# A shear to the peak of the stress for S1: Ba5VSe4N2

Its self-consistent runs, the preliminary ones and those for corrections included. Energies and band edges depend on the cutoff and k-points, and different programs and functionals share no zero. A gap that is reported also takes in k-points off these meshes
| Program | Functional | Cutoff (eV) | Cell | Å³/atom | k-points | Energy (eV) | Band edges on its mesh (eV) | Pressure (GPa) | Largest force (eV/Å) |
| --- | --- | --- | --- | --- | --- | --- | --- | --- | --- |
| Our DFT code | r2scan+rvv10 (spin) | 500 | Ba10V2N4Se8 | 29.621 | 8 | −110853.97049 |  | −0.102 | 0.0522 |
| Our DFT code | r2scan+rvv10 (spin) | 500 | Ba10V2N4Se8 | 29.557 | 13 | −110853.97241 |  | 0.000 | 0.0002 |
| Our DFT code | r2scan+rvv10 (spin) | 500 | Ba10V2N4Se8 | 29.557 | 26 | −110853.97244 |  | 0.000 | 0.0003 |
| Our DFT code | r2scan+rvv10 (spin) | 500 | Ba10V2N4Se8 | 29.557 | 21 | −110853.97241 |  | 0.000 | 0.0004 |
| Our DFT code | r2scan+rvv10 (spin) | 500 | Ba10V2N4Se8 | 29.557 | 21 | −110853.96684 |  | −0.036 | 0.0019 |
| Our DFT code | r2scan+rvv10 (spin) | 500 | Ba10V2N4Se8 | 29.852 | 21 | −110853.94797 |  | −0.430 | 0.0013 |
| Our DFT code | r2scan+rvv10 (spin) | 500 | Ba10V2N4Se8 | 29.852 | 21 | −110853.93878 |  | −0.523 | 0.0011 |
| Our DFT code | r2scan+rvv10 (spin) | 500 | Ba10V2N4Se8 | 29.852 | 21 | −110853.94653 |  | −0.446 | 0.0011 |
| Our DFT code | r2scan+rvv10 (spin) | 500 | Ba10V2N4Se8 | 29.533 | 21 | −110853.96692 |  | 0.003 | 0.0013 |
| Our DFT code | r2scan+rvv10 (spin) | 500 | Ba10V2N4Se8 | 29.535 | 21 | −110853.96692 |  | −0.001 | 0.0010 |
| Our DFT code | r2scan+rvv10 (spin) | 500 | Ba10V2N4Se8 | 29.471 | 21 | −110853.88533 |  | −0.041 | 0.0017 |
| Our DFT code | r2scan+rvv10 (spin) | 500 | Ba10V2N4Se8 | 29.452 | 21 | −110853.88538 |  | −0.012 | 0.0012 |
| Our DFT code | r2scan+rvv10 (spin) | 500 | Ba10V2N4Se8 | 29.445 | 21 | −110853.88539 |  | 0.000 | 0.0024 |
| Our DFT code | r2scan+rvv10 (spin) | 500 | Ba10V2N4Se8 | 29.325 | 21 | −110853.62741 |  | −0.101 | 0.0004 |
| Our DFT code | r2scan+rvv10 (spin) | 500 | Ba10V2N4Se8 | 29.265 | 21 | −110853.62793 |  | −0.005 | 0.0007 |
| Our DFT code | r2scan+rvv10 (spin) | 500 | Ba10V2N4Se8 | 29.085 | 21 | −110853.21275 |  | −0.156 | 0.0012 |
| Our DFT code | r2scan+rvv10 (spin) | 500 | Ba10V2N4Se8 | 28.990 | 21 | −110853.21445 |  | −0.014 | 0.0009 |
| Our DFT code | r2scan+rvv10 (spin) | 500 | Ba10V2N4Se8 | 28.981 | 21 | −110853.21468 |  | 0.000 | 0.0011 |
| Our DFT code | r2scan+rvv10 (spin) | 500 | Ba10V2N4Se8 | 28.698 | 21 | −110852.69308 |  | −0.218 | 0.0015 |
| Our DFT code | r2scan+rvv10 (spin) | 500 | Ba10V2N4Se8 | 28.557 | 21 | −110852.70138 |  | −0.054 | 0.0014 |
| Our DFT code | r2scan+rvv10 (spin) | 500 | Ba10V2N4Se8 | 28.506 | 21 | −110852.70386 |  | −0.008 | 0.0004 |
| Our DFT code | r2scan+rvv10 (spin) | 500 | Ba10V2N4Se8 | 28.033 | 21 | −110852.18937 | 9.4952 9.9437 | −0.213 | 0.0011 |
| Our DFT code | r2scan+rvv10 (spin) | 500 | Ba10V2N4Se8 | 27.807 | 21 | −110852.21044 | 9.5962 10.0846 | −0.019 | 0.0018 |
| Our DFT code | r2scan+rvv10 (spin) | 500 | Ba10V2N4Se8 | 27.767 | 21 | −110852.21478 | 9.6167 10.1057 | 0.001 | 0.0021 |
| Our DFT code | r2scan+rvv10 (spin) | 500 | Ba10V2N4Se8 | 28.743 | 21 | −110852.96475 |  | 0.043 | 0.0018 |
| Our DFT code | r2scan+rvv10 (spin) | 500 | Ba10V2N4Se8 | 28.771 | 21 | −110852.96472 |  | 0.007 | 0.0008 |
| Our DFT code | r2scan+rvv10 (spin) | 500 | Ba10V2N4Se8 | 28.136 | 21 | −110852.45207 | 9.4530 9.8986 | −0.007 | 0.0017 |
| Our DFT code | r2scan+rvv10 (spin) | 500 | Ba10V2N4Se8 | 28.136 | 21 | −110852.45124 | 9.4522 9.8963 | 0.001 | 0.0024 |
| Our DFT code | r2scan+rvv10 (spin) | 500 | Ba10V2N4Se8 | 28.321 | 21 | −110852.57597 | 9.3670 9.7660 | 0.003 | 0.0024 |
